# A comparison of methods: Dy3V3Pb2F32 (part 1 of 2)

The nominal charges in Dy3V3Pb2F32 are Dy +3, V +5, Pb +4 and F -1.

VASP's OUTCAR for polymorph S1, relaxed in r2SCAN+D3(BJ)
  FREE ENERGIE OF THE ION-ELECTRON SYSTEM (eV)
  ---------------------------------------------------
  free  energy   TOTEN  =      -484.38510108 eV
  energy  without entropy=     -484.38510108  energy(sigma->0) =     -484.38510108
 Edisp (eV)   -2.05772
  in kB      -5.31572    -4.96268    -4.85492     0.00653    -0.02430    -0.00563
  external pressure =       -5.04 kB  Pullay stress =        0.00 kB
 VOLUME and BASIS-vectors are now :
 -----------------------------------------------------------------------------
  energy-cutoff  :      600.00
  volume of cell :      534.47
      direct lattice vectors                 reciprocal lattice vectors
     5.128002649  0.010161965 -0.001740938     0.195074729 -0.038128198 -0.025119808
     1.435245727  7.336904836  0.009443241    -0.000280561  0.136391114 -0.030281147
     2.448226761  3.160912436 14.214570410     0.000024078 -0.000095279  0.070367390
  length of vectors
     5.128013013  7.475974321 14.766150264     0.200346984  0.139712428  0.070367459

VASP's OUTCAR for polymorph S1, relaxed in r2SCAN+D4
  FREE ENERGIE OF THE ION-ELECTRON SYSTEM (eV)
  ---------------------------------------------------
  free  energy   TOTEN  =      -484.06743767 eV
  energy  without entropy=     -484.06743767  energy(sigma->0) =     -484.06743767
  Edisp (eV):   -1.73049
  in kB      -5.33176    -4.97255    -4.75481     0.03349     0.00879    -0.01335
  external pressure =       -5.02 kB  Pullay stress =        0.00 kB
 VOLUME and BASIS-vectors are now :
 -----------------------------------------------------------------------------
  energy-cutoff  :      600.00
  volume of cell :      537.16
      direct lattice vectors                 reciprocal lattice vectors
     5.137007312  0.011940692 -0.002737561     0.194741193 -0.038140347 -0.025017978
     1.440298742  7.346425432  0.011602857    -0.000332796  0.136233667 -0.030264099
     2.450845911  3.170331959 14.244280362     0.000037698 -0.000118301  0.070223461
  length of vectors
     5.137021919  7.486291587 14.797201541     0.200011794  0.139555145  0.070223570

VASP's OUTCAR for polymorph S1, relaxed in r2SCAN+rVV10
  FREE ENERGIE OF THE ION-ELECTRON SYSTEM (eV)
  ---------------------------------------------------
  free  energy   TOTEN  =      -471.42410441 eV
  energy  without entropy=     -471.42410441  energy(sigma->0) =     -471.42410441
  in kB      -5.15083    -5.26624    -5.16694    -0.08675    -0.07980     0.02446
  external pressure =       -5.19 kB  Pullay stress =        0.00 kB
 VOLUME and BASIS-vectors are now :
 -----------------------------------------------------------------------------
  energy-cutoff  :      600.00
  volume of cell :      525.21
      direct lattice vectors                 reciprocal lattice vectors
     5.086950661  0.000691879  0.000062984     0.196586898 -0.037943322 -0.025375602
     1.410251707  7.305909301  0.001045721    -0.000018243  0.136883358 -0.030283963
     2.427829753  3.127055734 14.132813190    -0.000000875 -0.000009959  0.070759675
  length of vectors
     5.086950709  7.440774267 14.676826753     0.201816811  0.140193339  0.070759676

VASP's OUTCAR for polymorph F1, relaxed in r2SCAN+D3(BJ)
  FREE ENERGIE OF THE ION-ELECTRON SYSTEM (eV)
  ---------------------------------------------------
  free  energy   TOTEN  =      -484.36294892 eV
  energy  without entropy=     -484.36294892  energy(sigma->0) =     -484.36294892
 Edisp (eV)   -2.05537
  in kB      -3.75647    -3.68992    -4.07916    -0.01505     0.03082     0.05133
  external pressure =       -3.84 kB  Pullay stress =        0.00 kB
 VOLUME and BASIS-vectors are now :
 -----------------------------------------------------------------------------
  energy-cutoff  :      600.00
  volume of cell :      534.67
      direct lattice vectors                 reciprocal lattice vectors
     5.396935209 -0.003787927 -0.001093472     0.185319017  0.036520752  0.014989849
    -1.385889099  7.033626038 -0.002782098     0.000100400  0.142195128  0.002952690
    -1.081980918 -0.291760261 14.087329677     0.000014404  0.000030917  0.070987521
  length of vectors
     5.396936649  7.168862642 14.131831593     0.189477173  0.142225817  0.070987529

VASP's OUTCAR for polymorph F1, relaxed in r2SCAN+D4
  FREE ENERGIE OF THE ION-ELECTRON SYSTEM (eV)
  ---------------------------------------------------
  free  energy   TOTEN  =      -484.04708483 eV
  energy  without entropy=     -484.04708483  energy(sigma->0) =     -484.04708483
  Edisp (eV):   -1.72598
  in kB      -4.74617    -4.78342    -5.00404    -0.01332     0.01079     0.06161
  external pressure =       -4.84 kB  Pullay stress =        0.00 kB
 VOLUME and BASIS-vectors are now :
 -----------------------------------------------------------------------------
  energy-cutoff  :      600.00
  volume of cell :      538.41
      direct lattice vectors                 reciprocal lattice vectors
     5.408681409 -0.004955813 -0.002142793     0.184927345  0.036522593  0.014977162
    -1.390419819  7.041785011 -0.003846083     0.000131320  0.142036999  0.002968477
    -1.087001530 -0.294504918 14.139687754     0.000028060  0.000044170  0.070725997
  length of vectors
     5.408684104  7.177744647 14.184465984     0.189093464  0.142068075  0.070726016

VASP's OUTCAR for polymorph F1, relaxed in r2SCAN+rVV10
  FREE ENERGIE OF THE ION-ELECTRON SYSTEM (eV)
  ---------------------------------------------------
  free  energy   TOTEN  =      -471.39117318 eV
  energy  without entropy=     -471.39117318  energy(sigma->0) =     -471.39117318
  in kB      -4.96645    -4.96717    -4.91058    -0.03460     0.02102     0.08520
  external pressure =       -4.95 kB  Pullay stress =        0.00 kB
 VOLUME and BASIS-vectors are now :
 -----------------------------------------------------------------------------
  energy-cutoff  :      600.00
  volume of cell :      527.53
      direct lattice vectors                 reciprocal lattice vectors
     5.371477913 -0.000604771  0.000218849     0.186172000  0.036496736  0.015021499
    -1.375218283  7.015073298 -0.000009302     0.000015932  0.142553313  0.002908024
    -1.073640254 -0.285473256 13.999974219    -0.000002910 -0.000000476  0.071428470
  length of vectors
     5.371477952  7.148599773 14.043983641     0.190309408  0.142582972  0.071428470

VASP's OUTCAR for polymorph S8, relaxed in r2SCAN+D3(BJ)
  FREE ENERGIE OF THE ION-ELECTRON SYSTEM (eV)
  ---------------------------------------------------
  free  energy   TOTEN  =      -484.05477611 eV
  energy  without entropy=     -484.05477611  energy(sigma->0) =     -484.05477611
 Edisp (eV)   -1.89938
  in kB      -4.35278    -4.45466    -4.13406    -0.01105     0.05203    -0.08256
  external pressure =       -4.31 kB  Pullay stress =        0.00 kB
 VOLUME and BASIS-vectors are now :
 -----------------------------------------------------------------------------
  energy-cutoff  :      600.00
  volume of cell :      578.89
      direct lattice vectors                 reciprocal lattice vectors
     5.365933629  0.007282841 -0.002945478     0.186285829  0.063981631  0.021511359
    -2.645494559  7.703906324 -0.004199767    -0.000159876  0.129765512  0.029596465
    -0.519724361 -3.193616834 13.999585000     0.000039146  0.000052390  0.071444093
  length of vectors
     5.365939380  8.145479222 14.368635358     0.198138330  0.133097950  0.071444123

VASP's OUTCAR for polymorph S8, relaxed in r2SCAN+D4
  FREE ENERGIE OF THE ION-ELECTRON SYSTEM (eV)
  ---------------------------------------------------
  free  energy   TOTEN  =      -483.77314556 eV
  energy  without entropy=     -483.77314556  energy(sigma->0) =     -483.77314556
  Edisp (eV):   -1.60715
  in kB      -4.98479    -5.12226    -4.72016     0.02944     0.04198    -0.06463
  external pressure =       -4.94 kB  Pullay stress =        0.00 kB
 VOLUME and BASIS-vectors are now :
 -----------------------------------------------------------------------------
  energy-cutoff  :      600.00
  volume of cell :      582.46
      direct lattice vectors                 reciprocal lattice vectors
     5.376547426  0.009582454 -0.002188532     0.185887988  0.063799404  0.021448458
    -2.647442625  7.715904696 -0.006636357    -0.000218867  0.129552756  0.029557337
    -0.520120754 -3.202997616 14.035206594     0.000028882  0.000071206  0.071266717
  length of vectors
     5.376556411  8.157461724 14.405441453     0.197698621  0.132881905  0.071266758

VASP's OUTCAR for polymorph S8, relaxed in r2SCAN+rVV10
  FREE ENERGIE OF THE ION-ELECTRON SYSTEM (eV)
  ---------------------------------------------------
  free  energy   TOTEN  =      -470.96109017 eV
  energy  without entropy=     -470.96109017  energy(sigma->0) =     -470.96109017
  in kB      -4.76478    -4.88074    -5.03912     0.01418    -0.00228     0.02633
  external pressure =       -4.89 kB  Pullay stress =        0.00 kB
 VOLUME and BASIS-vectors are now :
 -----------------------------------------------------------------------------
  energy-cutoff  :      600.00
  volume of cell :      570.47
      direct lattice vectors                 reciprocal lattice vectors
     5.340085947 -0.009524631 -0.001021807     0.187381427  0.064150652  0.021447681
    -2.629477853  7.680448634  0.000444141     0.000238047  0.130280510  0.029668526
    -0.508268917 -3.168539230 13.917775773     0.000013749  0.000000552  0.071851189
  length of vectors
     5.340094539  8.118093692 14.282942995     0.199216235  0.133616201  0.071851190

VASP's OUTCAR for polymorph S23, relaxed in r2SCAN+D3(BJ)
  FREE ENERGIE OF THE ION-ELECTRON SYSTEM (eV)
  ---------------------------------------------------
  free  energy   TOTEN  =      -484.00923556 eV
  energy  without entropy=     -484.00923556  energy(sigma->0) =     -484.00923556
 Edisp (eV)   -1.92073
  in kB      -5.46727    -5.87859    -5.55839     0.07104    -0.02595    -0.18909
  external pressure =       -5.63 kB  Pullay stress =        0.00 kB
 VOLUME and BASIS-vectors are now :
 -----------------------------------------------------------------------------
  energy-cutoff  :      600.00
  volume of cell :      571.51
      direct lattice vectors                 reciprocal lattice vectors
     5.312005980  0.010002424 -0.010966004     0.188213846  0.060186879  0.036028587
    -2.464114384  7.703765600  0.003187467    -0.000185825  0.129735494  0.028321014
    -1.697161671 -3.050183044 13.961422290     0.000147875  0.000017655  0.071647773
  length of vectors
     5.312026716  8.088255330 14.391153070     0.200860577  0.132790861  0.071647928

VASP's OUTCAR for polymorph S23, relaxed in r2SCAN+D4
  FREE ENERGIE OF THE ION-ELECTRON SYSTEM (eV)
  ---------------------------------------------------
  free  energy   TOTEN  =      -483.71877764 eV
  energy  without entropy=     -483.71877764  energy(sigma->0) =     -483.71877764
  Edisp (eV):   -1.62095
  in kB      -4.84770    -5.64266    -4.58774     0.17160     0.01818    -0.11229
  external pressure =       -5.03 kB  Pullay stress =        0.00 kB
 VOLUME and BASIS-vectors are now :
 -----------------------------------------------------------------------------
  energy-cutoff  :      600.00
  volume of cell :      575.31
      direct lattice vectors                 reciprocal lattice vectors
     5.327099557  0.011422977 -0.016805833     0.187704724  0.060034572  0.036149634
    -2.469088511  7.715785060  0.006797330    -0.000188624  0.129519197  0.028244663
    -1.718121235 -3.054030758 13.993140379     0.000225526  0.000009186  0.071493282
  length of vectors
     5.327138314  8.101221104 14.425221735     0.200359700  0.132563264  0.071493639

VASP's OUTCAR for polymorph S23, relaxed in r2SCAN+rVV10
  FREE ENERGIE OF THE ION-ELECTRON SYSTEM (eV)
  ---------------------------------------------------
  free  energy   TOTEN  =      -470.92048539 eV
  energy  without entropy=     -470.92048539  energy(sigma->0) =     -470.92048539
  in kB      -4.59142    -4.55474    -4.88196     0.00705     0.00478     0.00313
  external pressure =       -4.68 kB  Pullay stress =        0.00 kB
 VOLUME and BASIS-vectors are now :
 -----------------------------------------------------------------------------
  energy-cutoff  :      600.00
  volume of cell :      557.48
      direct lattice vectors                 reciprocal lattice vectors
     5.253239501 -0.024240554  0.019018878     0.190502275  0.059966409  0.036781552
    -2.416068858  7.661844385  0.022112078     0.000497622  0.130590117  0.028994805
    -1.708434242 -3.069052767 13.852071544    -0.000262354 -0.000290795  0.072094583
  length of vectors
     5.253329856  8.033787217 14.290476497     0.203076265  0.133771166  0.072095647

VASP's OUTCAR for polymorph S36, relaxed in r2SCAN+D3(BJ)
  FREE ENERGIE OF THE ION-ELECTRON SYSTEM (eV)
  ---------------------------------------------------
  free  energy   TOTEN  =      -484.04035899 eV
  energy  without entropy=     -484.04035899  energy(sigma->0) =     -484.04035899
 Edisp (eV)   -1.94657
  in kB      -5.63750    -5.53040    -5.36529    -0.06020    -0.02914     0.04335
  external pressure =       -5.51 kB  Pullay stress =        0.00 kB
 VOLUME and BASIS-vectors are now :
 -----------------------------------------------------------------------------
  energy-cutoff  :      600.00
  volume of cell :      563.98
      direct lattice vectors                 reciprocal lattice vectors
     5.460741739  0.002836202 -0.003222704     0.183155008 -0.060188961 -0.002640225
     2.671881667  8.130750286 -0.004887437    -0.000072042  0.123005247 -0.013819701
     0.652271132  1.427617808 12.703422136     0.000046436  0.000032055  0.078712959
  length of vectors
     5.460743427  8.558508967 12.800018915     0.192809333  0.123779158  0.078712979

VASP's OUTCAR for polymorph S36, relaxed in r2SCAN+D4
  FREE ENERGIE OF THE ION-ELECTRON SYSTEM (eV)
  ---------------------------------------------------
  free  energy   TOTEN  =      -483.74818289 eV
  energy  without entropy=     -483.74818289  energy(sigma->0) =     -483.74818289
  Edisp (eV):   -1.64786
  in kB      -5.55314    -5.42342    -5.20461    -0.07889    -0.01728     0.03216
  external pressure =       -5.39 kB  Pullay stress =        0.00 kB
 VOLUME and BASIS-vectors are now :
 -----------------------------------------------------------------------------
  energy-cutoff  :      600.00
  volume of cell :      566.06
      direct lattice vectors                 reciprocal lattice vectors
     5.464237304  0.002853603 -0.004202900     0.183037552 -0.060119242 -0.002601788
     2.673615175  8.140249293 -0.005243361    -0.000074774  0.122862033 -0.013795665
     0.650429525  1.429483517 12.727231216     0.000060413  0.000030764  0.078565142
  length of vectors
     5.464239665  8.568074705 12.823762946     0.192675474  0.123634159  0.078565171

VASP's OUTCAR for polymorph S36, relaxed in r2SCAN+rVV10
  FREE ENERGIE OF THE ION-ELECTRON SYSTEM (eV)
  ---------------------------------------------------
  free  energy   TOTEN  =      -470.95335164 eV
  energy  without entropy=     -470.95335164  energy(sigma->0) =     -470.95335164
  in kB      -5.27869    -5.77647    -5.04941    -0.14469     0.02612     0.14221
  external pressure =       -5.37 kB  Pullay stress =        0.00 kB
 VOLUME and BASIS-vectors are now :
 -----------------------------------------------------------------------------
  energy-cutoff  :      600.00
  volume of cell :      553.59
      direct lattice vectors                 reciprocal lattice vectors
     5.439537310 -0.011193827 -0.028900510     0.183692534 -0.060779519 -0.004057137
     2.674182146  8.080098557  0.030265246     0.000183888  0.123749901 -0.013320425
     0.726128319  1.354137774 12.590284854     0.000421217 -0.000436994  0.079449028
  length of vectors
     5.439625602  8.511178463 12.683699151     0.193529216  0.124464876  0.079451346

VASP's OUTCAR for polymorph S28, relaxed in r2SCAN+D3(BJ)
  FREE ENERGIE OF THE ION-ELECTRON SYSTEM (eV)
  ---------------------------------------------------
  free  energy   TOTEN  =      -483.96847962 eV
  energy  without entropy=     -483.96847962  energy(sigma->0) =     -483.96847962
 Edisp (eV)   -1.87877
  in kB      -4.02260    -4.16711    -4.09810    -0.00734    -0.03593     0.00409
  external pressure =       -4.10 kB  Pullay stress =        0.00 kB
 VOLUME and BASIS-vectors are now :
 -----------------------------------------------------------------------------
  energy-cutoff  :      600.00
  volume of cell :      586.73
      direct lattice vectors                 reciprocal lattice vectors
     5.360437115  0.003184369 -0.000846469     0.186519609  0.062989173  0.032151374
    -2.603357709  7.713235240 -0.008492479    -0.000071558  0.129661256  0.034625758
    -1.166263525 -3.790667162 14.192301803     0.000011082  0.000081344  0.070483371
  length of vectors
     5.360438127  8.140733465 14.736036055     0.199476593  0.134205028  0.070483419

VASP's OUTCAR for polymorph S28, relaxed in r2SCAN+D4
  FREE ENERGIE OF THE ION-ELECTRON SYSTEM (eV)
  ---------------------------------------------------
  free  energy   TOTEN  =      -483.69134125 eV
  energy  without entropy=     -483.69134125  energy(sigma->0) =     -483.69134125
  Edisp (eV):   -1.58934
  in kB      -5.32422    -5.34204    -4.99714     0.06036    -0.14797     0.00407
  external pressure =       -5.22 kB  Pullay stress =        0.00 kB
 VOLUME and BASIS-vectors are now :
 -----------------------------------------------------------------------------
  energy-cutoff  :      600.00
  volume of cell :      591.37
      direct lattice vectors                 reciprocal lattice vectors
     5.372178405  0.004093083 -0.002912687     0.186113780  0.062791483  0.032079647
    -2.607760154  7.730962723 -0.003070970    -0.000079871  0.129336734  0.034436319
    -1.174915010 -3.791646890 14.238030951     0.000038056  0.000040742  0.070248421
  length of vectors
     5.372180753  8.158934188 14.781019477     0.199023147  0.133842658  0.070248443

VASP's OUTCAR for polymorph S28, relaxed in r2SCAN+rVV10
  FREE ENERGIE OF THE ION-ELECTRON SYSTEM (eV)
  ---------------------------------------------------
  free  energy   TOTEN  =      -470.85986945 eV
  energy  without entropy=     -470.85986945  energy(sigma->0) =     -470.85986945
  in kB      -5.58398    -5.52585    -5.45390    -0.05331     0.03979     0.00697
  external pressure =       -5.52 kB  Pullay stress =        0.00 kB
 VOLUME and BASIS-vectors are now :
 -----------------------------------------------------------------------------
  energy-cutoff  :      600.00
  volume of cell :      579.49
      direct lattice vectors                 reciprocal lattice vectors
     5.336363594 -0.005239753  0.007585451     0.187408925  0.062967380  0.032663803
    -2.588714509  7.694831747  0.019128406     0.000077744  0.129896421  0.035034648
    -1.180347231 -3.803349780 14.104131537    -0.000100897 -0.000210034  0.070836128
  length of vectors
     5.336371557  8.118635619 14.655552380     0.200384431  0.134538146  0.070836512

VASP's OUTCAR for polymorph S13, relaxed in r2SCAN+D3(BJ)
  FREE ENERGIE OF THE ION-ELECTRON SYSTEM (eV)
  ---------------------------------------------------
  free  energy   TOTEN  =      -484.12968042 eV
  energy  without entropy=     -484.12968042  energy(sigma->0) =     -484.12968042
 Edisp (eV)   -1.99763
  in kB      -4.42304    -4.49978    -4.29554     0.07810     0.01787    -0.08637
  external pressure =       -4.41 kB  Pullay stress =        0.00 kB
 VOLUME and BASIS-vectors are now :
 -----------------------------------------------------------------------------
  energy-cutoff  :      600.00
  volume of cell :      549.30
      direct lattice vectors                 reciprocal lattice vectors
     5.495485125 -0.003827923 -0.001230151     0.182016863  0.066396606  0.013657935
    -2.688531486  7.372075362 -0.008984914     0.000095390  0.135686572  0.003915308
    -0.875156675 -0.390740825 13.562601665     0.000016572  0.000095912  0.073735999
  length of vectors
     5.495486596  7.847023475 13.596423850     0.194229727  0.135743083  0.073736063

VASP's OUTCAR for polymorph S13, relaxed in r2SCAN+D4
  FREE ENERGIE OF THE ION-ELECTRON SYSTEM (eV)
  ---------------------------------------------------
  free  energy   TOTEN  =      -483.82878347 eV
  energy  without entropy=     -483.82878347  energy(sigma->0) =     -483.82878347
  Edisp (eV):   -1.68628
  in kB      -4.91483    -4.90829    -4.70875     0.07549    -0.03951    -0.07993
  external pressure =       -4.84 kB  Pullay stress =        0.00 kB
 VOLUME and BASIS-vectors are now :
 -----------------------------------------------------------------------------
  energy-cutoff  :      600.00
  volume of cell :      552.27
      direct lattice vectors                 reciprocal lattice vectors
     5.504008502 -0.005257929 -0.001478418     0.181752781  0.066302021  0.013692424
    -2.694610093  7.389632256 -0.014217737     0.000130404  0.135379992  0.004006785
    -0.877023850 -0.401204540 13.584314487     0.000019917  0.000148908  0.073619998
  length of vectors
     5.504011212  7.865608087 13.618507113     0.193952350  0.135439335  0.073620152

VASP's OUTCAR for polymorph S13, relaxed in r2SCAN+rVV10
  FREE ENERGIE OF THE ION-ELECTRON SYSTEM (eV)
  ---------------------------------------------------
  free  energy   TOTEN  =      -471.08902107 eV
  energy  without entropy=     -471.08902107  energy(sigma->0) =     -471.08902107
  in kB      -5.23594    -5.44085    -5.31981     0.03723     0.19878     0.07942
  external pressure =       -5.33 kB  Pullay stress =        0.00 kB
 VOLUME and BASIS-vectors are now :
 -----------------------------------------------------------------------------
  energy-cutoff  :      600.00
  volume of cell :      541.97
      direct lattice vectors                 reciprocal lattice vectors
     5.476068026  0.008152752  0.009410615     0.182488915  0.066725855  0.014269686
    -2.684913177  7.335785338  0.033661782    -0.000210488  0.136220502  0.004470799
    -0.891816002 -0.443806173 13.480315878    -0.000126870 -0.000386738  0.074161112
  length of vectors
     5.476082181  7.811762824 13.517071276     0.194828560  0.136294012  0.074162229

VASP's OUTCAR for polymorph S41, relaxed in r2SCAN+D3(BJ)
  FREE ENERGIE OF THE ION-ELECTRON SYSTEM (eV)
  ---------------------------------------------------
  free  energy   TOTEN  =      -483.94666083 eV
  energy  without entropy=     -483.94666083  energy(sigma->0) =     -483.94666083
 Edisp (eV)   -1.87797
  in kB      -3.72750    -3.69804    -3.71044    -0.04053     0.05112     0.05310
  external pressure =       -3.71 kB  Pullay stress =        0.00 kB
 VOLUME and BASIS-vectors are now :
 -----------------------------------------------------------------------------
  energy-cutoff  :      600.00
  volume of cell :      586.11
      direct lattice vectors                 reciprocal lattice vectors
     5.340212116 -0.004928602 -0.008446169     0.187190291 -0.062748847 -0.006497036
     2.587267153  7.718663584 -0.003993482     0.000069083  0.129516447 -0.031898248
     1.666332182  3.499406451 14.212247757     0.000111264 -0.000000898  0.070349023
  length of vectors
     5.340221070  8.140745347 14.731276074     0.197534388  0.133386704  0.070349111

VASP's OUTCAR for polymorph S41, relaxed in r2SCAN+D4
  FREE ENERGIE OF THE ION-ELECTRON SYSTEM (eV)
  ---------------------------------------------------
  free  energy   TOTEN  =      -483.66955067 eV
  energy  without entropy=     -483.66955067  energy(sigma->0) =     -483.66955067
  Edisp (eV):   -1.58843
  in kB      -5.47636    -5.65060    -5.16708     0.06041     0.08732    -0.02621
  external pressure =       -5.43 kB  Pullay stress =        0.00 kB
 VOLUME and BASIS-vectors are now :
 -----------------------------------------------------------------------------
  energy-cutoff  :      600.00
  volume of cell :      591.09
      direct lattice vectors                 reciprocal lattice vectors
     5.353540439 -0.008124508 -0.009029046     0.186686631 -0.062478295 -0.006419717
     2.589114127  7.736324713  0.000096172     0.000142360  0.129213097 -0.031859573
     1.666906820  3.515134677 14.263805264     0.000118172 -0.000040420  0.070103670
  length of vectors
     5.353554218  8.158077717 14.784819605     0.196968648  0.133082971  0.070103781

VASP's OUTCAR for polymorph S41, relaxed in r2SCAN+rVV10
  FREE ENERGIE OF THE ION-ELECTRON SYSTEM (eV)
  ---------------------------------------------------
  free  energy   TOTEN  =      -470.83280553 eV
  energy  without entropy=     -470.83280553  energy(sigma->0) =     -470.83280553
  in kB      -4.68891    -4.70431    -4.74835     0.02247     0.01802     0.03282
  external pressure =       -4.71 kB  Pullay stress =        0.00 kB
 VOLUME and BASIS-vectors are now :
 -----------------------------------------------------------------------------
  energy-cutoff  :      600.00
  volume of cell :      578.29
      direct lattice vectors                 reciprocal lattice vectors
     5.315323243  0.001267103  0.003399474     0.188154665 -0.063065032 -0.006751709
     2.580475128  7.698161561  0.006461121    -0.000010509  0.129931524 -0.031997999
     1.674271536  3.481673573 14.137182548    -0.000045239 -0.000044218  0.070751700
  length of vectors
     5.315324481  8.119149281 14.655550705     0.198557200  0.133813575  0.070751728

VASP's OUTCAR for polymorph S68, relaxed in r2SCAN+D3(BJ)
  FREE ENERGIE OF THE ION-ELECTRON SYSTEM (eV)
  ---------------------------------------------------
  free  energy   TOTEN  =      -483.91347483 eV
  energy  without entropy=     -483.91347483  energy(sigma->0) =     -483.91347483
 Edisp (eV)   -1.98826
  in kB      -5.20110    -5.43214    -5.14008    -0.13101    -0.04096     0.03351
  external pressure =       -5.26 kB  Pullay stress =        0.00 kB
 VOLUME and BASIS-vectors are now :
 -----------------------------------------------------------------------------
  energy-cutoff  :      600.00
  volume of cell :      553.15
      direct lattice vectors                 reciprocal lattice vectors
     5.546269204 -0.001497952  0.002119710     0.180287960 -0.057310782 -0.005383076
     2.459913196  7.738420398 -0.000406630     0.000037743  0.129212950 -0.007442404
     0.620682316  0.742086775 12.887052073    -0.000029653  0.000013504  0.077597916
  length of vectors
     5.546269812  8.119995280 12.923314221     0.189254463  0.129427112  0.077597923

VASP's OUTCAR for polymorph S68, relaxed in r2SCAN+D4
  FREE ENERGIE OF THE ION-ELECTRON SYSTEM (eV)
  ---------------------------------------------------
  free  energy   TOTEN  =      -483.61179020 eV
  energy  without entropy=     -483.61179020  energy(sigma->0) =     -483.61179020
  Edisp (eV):   -1.67979
  in kB      -5.34408    -5.57740    -5.24370    -0.15124    -0.02755     0.03241
  external pressure =       -5.39 kB  Pullay stress =        0.00 kB
 VOLUME and BASIS-vectors are now :
 -----------------------------------------------------------------------------
  energy-cutoff  :      600.00
  volume of cell :      555.28
      direct lattice vectors                 reciprocal lattice vectors
     5.554027649 -0.002198662  0.002078359     0.180028870 -0.057234265 -0.005371174
     2.462378182  7.745356109 -0.000112120     0.000053886  0.129092383 -0.007436377
     0.621353697  0.743226377 12.906600130    -0.000028990  0.000010338  0.077480539
  length of vectors
     5.554028474  8.127351818 12.942905113     0.188984139  0.129306403  0.077480545

VASP's OUTCAR for polymorph S68, relaxed in r2SCAN+rVV10
  FREE ENERGIE OF THE ION-ELECTRON SYSTEM (eV)
  ---------------------------------------------------
  free  energy   TOTEN  =      -470.85797157 eV
  energy  without entropy=     -470.85797157  energy(sigma->0) =     -470.85797157
  in kB      -5.43680    -5.16875    -5.43252     0.13828    -0.11764    -0.02611
  external pressure =       -5.35 kB  Pullay stress =        0.00 kB
 VOLUME and BASIS-vectors are now :
 -----------------------------------------------------------------------------
  energy-cutoff  :      600.00
  volume of cell :      543.99
      direct lattice vectors                 reciprocal lattice vectors
     5.512945482 -0.031278784 -0.037606482     0.181018261 -0.058719960 -0.005836978
     2.490241974  7.688201094 -0.115058203     0.000673427  0.129714125 -0.009166924
     0.704693004  0.900545018 12.794692203     0.000538109  0.000993883  0.078057819
  length of vectors
     5.513162477  8.082263269 12.845688853     0.190393579  0.130039379  0.078066000
